# Phonons of S6 in DFT: Mg2SbP3O12

Calculated with VASP (r²SCAN+rVV10) and phonopy.

## The displacements

| Run | Atom | Displacement (Å) | Energy above the undisplaced cell (meV) | Restoring force over displacement (eV/Å²) | Electronic steps |
| --- | --- | --- | --- | --- | --- |
| 1 | O 1 | 0.0000 −0.0200 0.0000 | 3.47 | 15.845 | 10 |
| 2 | O 1 | −0.0174 0.0099 −0.0000 | 3.47 | 15.179 | 10 |
| 3 | O 1 | 0.0095 0.0000 −0.0176 | 3.46 | 15.140 | 10 |
| 4 | O 3 | 0.0000 −0.0200 0.0000 | 5.43 | 26.094 | 10 |
| 5 | O 3 | −0.0174 0.0099 −0.0000 | 3.33 | 16.769 | 10 |
| 6 | O 3 | 0.0095 0.0000 −0.0176 | 6.25 | 30.025 | 10 |
| 7 | O 8 | 0.0000 −0.0200 0.0000 | 2.82 | 15.033 | 10 |
| 8 | O 8 | −0.0174 0.0099 −0.0000 | 3.98 | 18.953 | 11 |
| 9 | O 8 | 0.0095 0.0000 −0.0176 | 5.51 | 24.525 | 10 |
| 10 | O 9 | 0.0000 −0.0200 0.0000 | 4.78 | 22.632 | 10 |
| 11 | O 9 | −0.0174 0.0099 −0.0000 | 4.18 | 20.709 | 11 |
| 12 | O 9 | 0.0095 0.0000 −0.0176 | 4.84 | 23.555 | 11 |
| 13 | O 11 | 0.0000 −0.0200 0.0000 | 5.39 | 28.869 | 11 |
| 14 | O 11 | −0.0174 0.0099 −0.0000 | 3.18 | 14.922 | 10 |
| 15 | O 11 | 0.0095 0.0000 −0.0176 | 4.30 | 18.361 | 11 |
| 16 | O 12 | 0.0000 −0.0200 0.0000 | 6.36 | 31.191 | 10 |
| 17 | O 12 | −0.0174 0.0099 −0.0000 | 10.93 | 52.714 | 10 |
| 18 | O 12 | 0.0095 0.0000 −0.0176 | 5.76 | 28.844 | 11 |
| 19 | Mg 25 | 0.0000 −0.0200 0.0000 | 3.34 | 16.014 | 10 |
| 20 | Mg 25 | −0.0174 0.0099 −0.0000 | 2.12 | 9.670 | 11 |
| 21 | Mg 25 | 0.0095 0.0000 −0.0176 | 1.90 | 8.202 | 10 |
| 22 | P 29 | −0.0174 0.0099 −0.0000 | 16.21 | 80.707 | 10 |
| 23 | P 29 | 0.0095 0.0000 −0.0176 | 14.31 | 70.723 | 10 |
| 24 | P 31 | 0.0000 −0.0200 0.0000 | 12.94 | 64.509 | 11 |
| 25 | P 31 | −0.0174 0.0099 −0.0000 | 15.23 | 75.572 | 10 |
| 26 | P 31 | 0.0095 0.0000 −0.0176 | 13.51 | 66.889 | 11 |
| 27 | Sb 35 | 0.0000 −0.0200 0.0000 | 8.00 | 39.207 | 10 |
| 28 | Sb 35 | −0.0174 0.0099 −0.0000 | 6.84 | 33.383 | 10 |
| 29 | Sb 35 | 0.0095 0.0000 −0.0176 | 6.64 | 32.453 | 11 |
| 30 | O 1 | 0.0000 0.0200 0.0000 | 3.29 | 16.356 | 11 |
| 31 | O 1 | 0.0174 −0.0099 0.0000 | 2.83 | 14.690 | 10 |
| 32 | O 1 | −0.0095 0.0000 0.0176 | 2.87 | 14.874 | 10 |
| 33 | O 3 | 0.0000 0.0200 0.0000 | 5.45 | 26.663 | 10 |
| 34 | O 3 | 0.0174 −0.0099 0.0000 | 3.71 | 16.757 | 10 |
| 35 | O 3 | −0.0095 0.0000 0.0176 | 6.40 | 31.565 | 10 |
| 36 | O 8 | 0.0000 0.0200 0.0000 | 3.45 | 14.708 | 10 |
| 37 | O 8 | 0.0174 −0.0099 0.0000 | 3.96 | 19.086 | 10 |
| 38 | O 8 | −0.0095 0.0000 0.0176 | 4.41 | 23.496 | 11 |
| 39 | O 9 | 0.0000 0.0200 0.0000 | 4.77 | 23.506 | 10 |
| 40 | O 9 | 0.0174 −0.0099 0.0000 | 4.45 | 20.746 | 11 |
| 41 | O 9 | −0.0095 0.0000 0.0176 | 4.93 | 23.600 | 10 |
| 42 | O 11 | 0.0000 0.0200 0.0000 | 6.78 | 30.287 | 10 |
| 43 | O 11 | 0.0174 −0.0099 0.0000 | 3.13 | 14.945 | 10 |
| 44 | O 11 | −0.0095 0.0000 0.0176 | 3.53 | 19.079 | 10 |
| 45 | O 12 | 0.0000 0.0200 0.0000 | 6.49 | 31.388 | 10 |
| 46 | O 12 | 0.0174 −0.0099 0.0000 | 11.54 | 58.045 | 11 |
| 47 | O 12 | −0.0095 0.0000 0.0176 | 5.86 | 27.609 | 10 |
| 48 | Mg 25 | 0.0000 0.0200 0.0000 | 3.39 | 16.010 | 10 |
| 49 | Mg 25 | 0.0174 −0.0099 0.0000 | 2.05 | 9.562 | 10 |
| 50 | Mg 25 | −0.0095 0.0000 0.0176 | 1.76 | 8.461 | 11 |
| 51 | P 29 | 0.0174 −0.0099 0.0000 | 15.40 | 75.802 | 11 |
| 52 | P 31 | 0.0000 0.0200 0.0000 | 13.19 | 64.465 | 11 |
| 53 | P 31 | 0.0174 −0.0099 0.0000 | 14.25 | 70.275 | 10 |
| 54 | P 31 | −0.0095 0.0000 0.0176 | 13.66 | 67.315 | 10 |
| 55 | P 29 | −0.0095 0.0000 0.0176 | 14.31 | 70.733 | 11 |
| 56 | Sb 35 | 0.0000 0.0200 0.0000 | 8.00 | 39.209 | 10 |
| 57 | Sb 35 | 0.0174 −0.0099 0.0000 | 6.84 | 33.382 | 10 |
| 58 | Sb 35 | −0.0095 0.0000 0.0176 | 6.64 | 32.441 | 10 |

## The run that the report quotes

```
DAV:   4    -0.346725171914E+03    0.90753E-03   -0.18564E-02  7472   0.118E+00    0.587E-01
DAV:   5    -0.346725437152E+03   -0.26524E-03   -0.17845E-03  7640   0.565E-01    0.931E-02
DAV:   6    -0.346725311645E+03    0.12551E-03   -0.36218E-04  7696   0.210E-01    0.101E-01
DAV:   7    -0.346725312173E+03   -0.52793E-06   -0.52056E-05  7144   0.334E-02    0.461E-02
DAV:   8    -0.346725308601E+03    0.35722E-05   -0.18982E-05  6400   0.499E-02    0.307E-02
DAV:   9    -0.346725305354E+03    0.32468E-05   -0.27285E-06  3720   0.183E-02    0.239E-03
DAV:  10    -0.346725306031E+03   -0.67669E-06   -0.73416E-07  3464   0.194E-02
   1 F= -.34672531E+03 E0= -.34672531E+03  d E =-.192476E-29
```

```
  FREE ENERGIE OF THE ION-ELECTRON SYSTEM (eV)
  ---------------------------------------------------
  free  energy   TOTEN  =      -346.72530603 eV

  energy  without entropy=     -346.72530603  energy(sigma->0) =     -346.72530603
 POSITION                                       TOTAL-FORCE (eV/Angst)
 -----------------------------------------------------------------------------------
      0.42589     -1.75836     -2.97472        -0.083615      0.067017      0.057481
     -5.33201      2.14238     -0.67544        -0.161013      0.143918     -0.121272
     -4.71229     -3.93872     -2.35215        -0.415395     -0.115229      0.133876
     -0.19384     -0.03799     -1.29802        -0.767984      0.483431      0.319431
     -2.75251     -3.86275     -5.98663        -0.011021      0.000610     -0.023700
      1.76594      0.03798     -4.93250         0.015348      0.001495     -0.006158
      2.38566     -6.04312     -6.60921         0.030897     -0.012379      0.021257
     -2.39610     -2.23804     -1.86886         0.002350     -0.005983      0.021585
      0.43014     -5.62720     -3.12352        -0.011411     -0.007261      0.010219
     -0.55026     -1.66270     -5.41579         0.008399      0.015798     -0.022469
      0.19057      0.02800     -7.09322        -0.015148     -0.041253      0.019104
     -2.18447      0.06105     -6.16055         0.003140     -0.017105     -0.002795
     -1.76921     -0.02800     -3.45874         0.004531      0.025654      0.026063
     -4.14424     -0.06105     -2.52606         0.012710     -0.003711     -0.013328
     -3.37649      1.72646     -4.16113         0.012114     -0.010033      0.003336
     -2.51003      1.66270     -1.78130         0.031696     -0.028939     -0.027546
     -0.43632     -5.56344     -5.50335         0.002537      0.022094      0.047281
     -3.37224     -2.14238     -4.30993        -0.014182     -0.007373     -0.030764
      1.19789     -3.83969     -4.75859        -0.002730     -0.001463      0.014192
     -1.17714     -3.87274     -3.82591         0.016935     -0.030503     -0.015646
     -0.76188     -3.96179     -1.12410        -0.001156      0.003427      0.005765
     -3.13692     -3.92874     -0.19143         0.039237      0.043488     -0.015643
     -5.33627     -1.72647     -0.52664        -0.009224     -0.007687      0.001485
      2.38991     -2.17427     -6.75801         0.000730      0.008239     -0.011507
     -4.51025     -1.97897     -2.41417         0.008802     -0.012564      0.004005
     -2.55048      1.97897     -6.04865         0.025006     -0.009285     -0.005622
     -0.39587     -5.87971     -1.23600        -0.020919      0.068562      0.003444
      1.56390     -1.92177     -4.87048         0.007061      0.004816      0.002286
      0.96250     -0.77598     -1.81728         1.512586     -0.613169     -0.322159
      2.93966     -7.01562     -5.45173        -0.016205      0.014011      0.020945
     -1.07554     -0.78688     -6.65523         0.004597      0.015212      0.001348
     -3.03531      0.78688     -3.02075        -0.036144      0.035520      0.009041
      0.08896     -4.68762     -4.26390        -0.015310     -0.009176     -0.021402
     -1.87082     -3.11386     -0.62942        -0.026167     -0.023389      0.008530
     -3.43295      1.95037     -0.00784        -0.107450      0.038183     -0.054957
     -1.47318     -1.95037     -3.64233        -0.023601     -0.034971     -0.035709
 -----------------------------------------------------------------------------------
    total drift:                                0.000126     -0.000071      0.000008
```

## Frequencies at the wave vectors that the supercell holds, in THz
